# A comparison of methods: Na3Hg2HN6O19 (part 1 of 2)

The nominal charges in Na3Hg2HN6O19 are Na +1, Hg +2, H +1, N +5 and O -2.

VASP's OUTCAR for polymorph F1, relaxed in r2SCAN+D3(BJ)
  FREE ENERGIE OF THE ION-ELECTRON SYSTEM (eV)
  ---------------------------------------------------
  free  energy   TOTEN  =      -609.8986363161 eV
  energy  without entropy=     -609.8986363161  energy(sigma->0) =     -609.89863632
 Edisp (eV)   -3.04451
  in kB      -2.87099    -3.02116    -2.99662     0.00000     0.00000    -0.03052
  external pressure =       -2.96 kB  Pullay stress =        0.00 kB
 VOLUME and BASIS-vectors are now :
 -----------------------------------------------------------------------------
  energy-cutoff  :      600.00
  volume of cell :      759.69
      direct lattice vectors                 reciprocal lattice vectors
     7.979587391  0.000000000  0.010340859     0.125316022  0.000000000  0.002886329
     0.000000000  8.107300202  0.000000000     0.000000000  0.123345624  0.000000000
    -0.270460178  0.000000000 11.742596432    -0.000110357  0.000000000  0.085157500
  length of vectors
     7.979594091  8.107300202 11.745710692     0.125349258  0.123345624  0.085157571

VASP's OUTCAR for polymorph F1, relaxed in r2SCAN+D4
  FREE ENERGIE OF THE ION-ELECTRON SYSTEM (eV)
  ---------------------------------------------------
  free  energy   TOTEN  =      -609.4500440618 eV
  energy  without entropy=     -609.4500440618  energy(sigma->0) =     -609.45004406
  Edisp (eV):   -2.57832
  in kB      -3.24688    -3.34095    -3.43265     0.00000     0.00000     0.06023
  external pressure =       -3.34 kB  Pullay stress =        0.00 kB
 VOLUME and BASIS-vectors are now :
 -----------------------------------------------------------------------------
  energy-cutoff  :      600.00
  volume of cell :      763.98
      direct lattice vectors                 reciprocal lattice vectors
     8.000553273  0.000000000  0.015440461     0.124985950  0.000000000  0.002801149
     0.000000000  8.116380262  0.000000000     0.000000000  0.123207633  0.000000000
    -0.263666632  0.000000000 11.764680474    -0.000164037  0.000000000  0.084996507
  length of vectors
     8.000568173  8.116380262 11.767634713     0.125017335  0.123207633  0.084996666

VASP's OUTCAR for polymorph S8, relaxed in r2SCAN+D3(BJ)
  FREE ENERGIE OF THE ION-ELECTRON SYSTEM (eV)
  ---------------------------------------------------
  free  energy   TOTEN  =      -609.7469993680 eV
  energy  without entropy=     -609.7469993680  energy(sigma->0) =     -609.74699937
 Edisp (eV)   -3.03668
  in kB      -3.70162    -3.59843    -3.73854     0.01691    -0.04733    -0.05185
  external pressure =       -3.68 kB  Pullay stress =        0.00 kB
 VOLUME and BASIS-vectors are now :
 -----------------------------------------------------------------------------
  energy-cutoff  :      600.00
  volume of cell :      760.00
      direct lattice vectors                 reciprocal lattice vectors
     7.955876441 -0.005422407 -0.008661126     0.125688126 -0.001815597 -0.003574009
     0.117993982  8.169084793 -0.000370946     0.000081978  0.122411489 -0.001334557
     0.334341404  0.127258180 11.693226825     0.000093099  0.000002538  0.085516903
  length of vectors
     7.955883003  8.169936908 11.698697894     0.125752038  0.122418791  0.085516954

VASP's OUTCAR for polymorph S8, relaxed in r2SCAN+D4
  FREE ENERGIE OF THE ION-ELECTRON SYSTEM (eV)
  ---------------------------------------------------
  free  energy   TOTEN  =      -609.3037011372 eV
  energy  without entropy=     -609.3037011372  energy(sigma->0) =     -609.30370114
  Edisp (eV):   -2.57729
  in kB      -3.44133    -3.41471    -3.41005     0.03751    -0.08554    -0.06196
  external pressure =       -3.42 kB  Pullay stress =        0.00 kB
 VOLUME and BASIS-vectors are now :
 -----------------------------------------------------------------------------
  energy-cutoff  :      600.00
  volume of cell :      764.34
      direct lattice vectors                 reciprocal lattice vectors
     7.975473678 -0.007190482 -0.012225426     0.125377409 -0.001785657 -0.003511809
     0.116476613  8.180709377 -0.001254738     0.000108183  0.122237045 -0.001319700
     0.329911685  0.126177645 11.714237060     0.000130860  0.000011230  0.085362402
  length of vectors
     7.975486290  8.181538626 11.719561101     0.125439293  0.122244217  0.085362503

VASP's OUTCAR for polymorph S2, relaxed in r2SCAN+D3(BJ)
  FREE ENERGIE OF THE ION-ELECTRON SYSTEM (eV)
  ---------------------------------------------------
  free  energy   TOTEN  =      -609.8293639967 eV
  energy  without entropy=     -609.8293639967  energy(sigma->0) =     -609.82936400
 Edisp (eV)   -3.04310
  in kB      -3.51658    -3.66682    -3.75374    -0.00535    -0.00508     0.09165
  external pressure =       -3.65 kB  Pullay stress =        0.00 kB
 VOLUME and BASIS-vectors are now :
 -----------------------------------------------------------------------------
  energy-cutoff  :      600.00
  volume of cell :      760.44
      direct lattice vectors                 reciprocal lattice vectors
     7.908871947  0.002753210  0.007441668     0.126437222  0.000156844  0.003194501
    -0.010056705  8.133831335 -0.001313828    -0.000043468  0.122943353  0.000711164
    -0.298570626 -0.068482123 11.820681336    -0.000079603  0.000013566  0.084595560
  length of vectors
     7.908875927  8.133837658 11.824649740     0.126477668  0.122945418  0.084595599

VASP's OUTCAR for polymorph S2, relaxed in r2SCAN+D4
  FREE ENERGIE OF THE ION-ELECTRON SYSTEM (eV)
  ---------------------------------------------------
  free  energy   TOTEN  =      -609.3784381330 eV
  energy  without entropy=     -609.3784381330  energy(sigma->0) =     -609.37843813
  Edisp (eV):   -2.57793
  in kB      -3.36079    -3.57231    -3.65521    -0.00384    -0.01271     0.08707
  external pressure =       -3.53 kB  Pullay stress =        0.00 kB
 VOLUME and BASIS-vectors are now :
 -----------------------------------------------------------------------------
  energy-cutoff  :      600.00
  volume of cell :      764.45
      direct lattice vectors                 reciprocal lattice vectors
     7.929812053  0.002014310  0.009949588     0.126102397  0.000168805  0.003150959
    -0.010852026  8.145663298 -0.002082130    -0.000032090  0.122764853  0.000721860
    -0.295617610 -0.069664106 11.834443902    -0.000106024  0.000021457  0.084496590
  length of vectors
     7.929818551  8.145670793 11.838340480     0.126141871  0.122766979  0.084496659

VASP's OUTCAR for polymorph S16, relaxed in r2SCAN+D3(BJ)
  FREE ENERGIE OF THE ION-ELECTRON SYSTEM (eV)
  ---------------------------------------------------
  free  energy   TOTEN  =      -609.6600804602 eV
  energy  without entropy=     -609.6600804602  energy(sigma->0) =     -609.66008046
 Edisp (eV)   -2.99642
  in kB      -3.99401    -4.24485    -4.15627    -0.07993     0.08399    -0.00123
  external pressure =       -4.13 kB  Pullay stress =        0.00 kB
 VOLUME and BASIS-vectors are now :
 -----------------------------------------------------------------------------
  energy-cutoff  :      600.00
  volume of cell :      770.40
      direct lattice vectors                 reciprocal lattice vectors
     7.892931923 -0.005578853 -0.000447667     0.126694152 -0.001921358 -0.002159313
     0.123050781  8.114666744 -0.000631123     0.000086832  0.123231962 -0.004773822
     0.212066004  0.465803230 12.028152866     0.000004720  0.000006395  0.083137954
  length of vectors
     7.892933907  8.115599685 12.039036756     0.126727118  0.123324423  0.083137954

VASP's OUTCAR for polymorph S16, relaxed in r2SCAN+D4
  FREE ENERGIE OF THE ION-ELECTRON SYSTEM (eV)
  ---------------------------------------------------
  free  energy   TOTEN  =      -609.2245604175 eV
  energy  without entropy=     -609.2245604175  energy(sigma->0) =     -609.22456042
  Edisp (eV):   -2.55194
  in kB      -3.17117    -3.34332    -3.10191    -0.13260    -0.01241     0.07356
  external pressure =       -3.21 kB  Pullay stress =        0.00 kB
 VOLUME and BASIS-vectors are now :
 -----------------------------------------------------------------------------
  energy-cutoff  :      600.00
  volume of cell :      773.03
      direct lattice vectors                 reciprocal lattice vectors
     7.911655064 -0.007952451 -0.000695467     0.126393721 -0.001883685 -0.002152273
     0.120909071  8.112448717  0.000393830     0.000123481  0.123265735 -0.004783147
     0.212051869  0.467139378 12.044050099     0.000007294 -0.000004139  0.083028581
  length of vectors
     7.911659092  8.113349699 12.054971090     0.126426078  0.123358563  0.083028581

VASP's OUTCAR for polymorph S4, relaxed in r2SCAN+D3(BJ)
  FREE ENERGIE OF THE ION-ELECTRON SYSTEM (eV)
  ---------------------------------------------------
  free  energy   TOTEN  =      -609.81843258 eV
  energy  without entropy=     -609.81843258  energy(sigma->0) =     -609.81843258
 Edisp (eV)   -3.06012
  in kB      -3.09645    -3.16328    -3.17384     0.00000     0.00000     0.09602
  external pressure =       -3.14 kB  Pullay stress =        0.00 kB
 VOLUME and BASIS-vectors are now :
 -----------------------------------------------------------------------------
  energy-cutoff  :      600.00
  volume of cell :      756.68
      direct lattice vectors                 reciprocal lattice vectors
     7.850347127  0.000000000  0.005857644     0.127381346  0.000000000  0.002085555
    -0.000000000  8.154757861  0.000000000    -0.000000000  0.122627798  0.000000000
    -0.193518230 -0.000000000 11.819691558    -0.000063128 -0.000000000  0.084603543
  length of vectors
     7.850349312  8.154757861 11.821275643     0.127398418  0.122627798  0.084603567

VASP's OUTCAR for polymorph S4, relaxed in r2SCAN+D4
  FREE ENERGIE OF THE ION-ELECTRON SYSTEM (eV)
  ---------------------------------------------------
  free  energy   TOTEN  =      -609.36707459 eV
  energy  without entropy=     -609.36707459  energy(sigma->0) =     -609.36707459
  Edisp (eV):   -2.58539
  in kB      -3.88870    -3.75265    -3.84350     0.00000     0.00000    -0.01072
  external pressure =       -3.83 kB  Pullay stress =        0.00 kB
 VOLUME and BASIS-vectors are now :
 -----------------------------------------------------------------------------
  energy-cutoff  :      600.00
  volume of cell :      762.52
      direct lattice vectors                 reciprocal lattice vectors
     7.878386539  0.000000000  0.007204292     0.126927659  0.000000000  0.002059438
    -0.000000000  8.170301891  0.000000000    -0.000000000  0.122394498  0.000000000
    -0.192204365 -0.000000000 11.845972056    -0.000077193 -0.000000000  0.084415627
  length of vectors
     7.878389833  8.170301891 11.847531239     0.126944366  0.122394498  0.084415663

VASP's OUTCAR for polymorph S4, relaxed in r2SCAN+rVV10
  FREE ENERGIE OF THE ION-ELECTRON SYSTEM (eV)
  ---------------------------------------------------
  free  energy   TOTEN  =      -593.31352990 eV
  energy  without entropy=     -593.31352990  energy(sigma->0) =     -593.31352990
  in kB      -3.68971    -3.77114    -3.84416     0.00000     0.00000    -0.18065
  external pressure =       -3.77 kB  Pullay stress =        0.00 kB
 VOLUME and BASIS-vectors are now :
 -----------------------------------------------------------------------------
  energy-cutoff  :      600.00
  volume of cell :      745.55
      direct lattice vectors                 reciprocal lattice vectors
     7.790689735  0.000000000  0.002249246     0.128357697 -0.000000000  0.002224933
     0.000000000  8.121766338  0.000000000    -0.000000000  0.123125926  0.000000000
    -0.204240930 -0.000000000 11.782781270    -0.000024503  0.000000000  0.084869181
  length of vectors
     7.790690060  8.121766338 11.784551278     0.128376979  0.123125926  0.084869184

VASP's OUTCAR for polymorph S14, relaxed in r2SCAN+D3(BJ)
  FREE ENERGIE OF THE ION-ELECTRON SYSTEM (eV)
  ---------------------------------------------------
  free  energy   TOTEN  =      -609.65624502 eV
  energy  without entropy=     -609.65624502  energy(sigma->0) =     -609.65624502
 Edisp (eV)   -3.01821
  in kB      -2.59016    -2.61611    -2.40530    -0.00528     0.07642    -0.01536
  external pressure =       -2.54 kB  Pullay stress =        0.00 kB
 VOLUME and BASIS-vectors are now :
 -----------------------------------------------------------------------------
  energy-cutoff  :      600.00
  volume of cell :      765.16
      direct lattice vectors                 reciprocal lattice vectors
     7.863644380 -0.004726150 -0.003947043     0.127173239  0.004196570  0.006408451
    -0.265973627  8.071993734 -0.007796041     0.000077125  0.123892799  0.005308056
    -0.590462373 -0.516137194 12.055490578     0.000041687  0.000081493  0.082955287
  length of vectors
     7.863646791  8.076378247 12.080972498     0.127403737  0.124006480  0.082955337

VASP's OUTCAR for polymorph S14, relaxed in r2SCAN+D4
  FREE ENERGIE OF THE ION-ELECTRON SYSTEM (eV)
  ---------------------------------------------------
  free  energy   TOTEN  =      -609.22283912 eV
  energy  without entropy=     -609.22283912  energy(sigma->0) =     -609.22283912
  Edisp (eV):   -2.56329
  in kB      -3.40696    -3.43529    -3.67439    -0.06226    -0.06894     0.01445
  external pressure =       -3.51 kB  Pullay stress =        0.00 kB
 VOLUME and BASIS-vectors are now :
 -----------------------------------------------------------------------------
  energy-cutoff  :      600.00
  volume of cell :      770.11
      direct lattice vectors                 reciprocal lattice vectors
     7.889366533 -0.001621331 -0.005298554     0.126758052  0.004142393  0.006420723
    -0.263633786  8.083975295 -0.010793059     0.000029013  0.123709599  0.005345440
    -0.594651222 -0.521667024 12.076175407     0.000055642  0.000112383  0.082815269
  length of vectors
     7.889368479  8.088280153 12.102055983     0.126988145  0.123825036  0.082815364

VASP's OUTCAR for polymorph S14, relaxed in r2SCAN+rVV10
  FREE ENERGIE OF THE ION-ELECTRON SYSTEM (eV)
  ---------------------------------------------------
  free  energy   TOTEN  =      -593.13325512 eV
  energy  without entropy=     -593.13325512  energy(sigma->0) =     -593.13325512
  in kB      -3.62531    -3.65694    -3.47899    -0.00970    -0.07339    -0.03804
  external pressure =       -3.59 kB  Pullay stress =        0.00 kB
 VOLUME and BASIS-vectors are now :
 -----------------------------------------------------------------------------
  energy-cutoff  :      600.00
  volume of cell :      753.76
      direct lattice vectors                 reciprocal lattice vectors
     7.812719970  0.011581287  0.017570479     0.127975025  0.004300495  0.006668214
    -0.271392823  8.036579035  0.025529663    -0.000197038  0.124406571  0.005612356
    -0.607105304 -0.542373419 12.001232907    -0.000186943 -0.000270940  0.083303071
  length of vectors
     7.812748311  8.041200683 12.028812787     0.128220772  0.124533258  0.083303721

VASP's OUTCAR for polymorph S17, relaxed in r2SCAN+D3(BJ)
  FREE ENERGIE OF THE ION-ELECTRON SYSTEM (eV)
  ---------------------------------------------------
  free  energy   TOTEN  =      -609.68679655 eV
  energy  without entropy=     -609.68679655  energy(sigma->0) =     -609.68679655
 Edisp (eV)   -3.04176
  in kB      -2.58966    -2.66596    -2.81771    -0.08661     0.03925     0.17838
  external pressure =       -2.69 kB  Pullay stress =        0.00 kB
 VOLUME and BASIS-vectors are now :
 -----------------------------------------------------------------------------
  energy-cutoff  :      600.00
  volume of cell :      759.58
      direct lattice vectors                 reciprocal lattice vectors
     7.955903769  0.003664709 -0.003398629     0.125693453  0.000271961  0.001769062
    -0.017231338  7.980801542 -0.002601763    -0.000057329  0.125300870  0.000909040
    -0.168184667 -0.086866960 11.963024737     0.000035696  0.000027328  0.083591600
  length of vectors
     7.955905339  7.980820568 11.964522256     0.125706196  0.125304181  0.083591612

VASP's OUTCAR for polymorph S17, relaxed in r2SCAN+D4
  FREE ENERGIE OF THE ION-ELECTRON SYSTEM (eV)
  ---------------------------------------------------
  free  energy   TOTEN  =      -609.23977237 eV
  energy  without entropy=     -609.23977237  energy(sigma->0) =     -609.23977237
  Edisp (eV):   -2.57222
  in kB      -3.24820    -3.40894    -3.34202     0.08614     0.05573     0.06016
  external pressure =       -3.33 kB  Pullay stress =        0.00 kB
 VOLUME and BASIS-vectors are now :
 -----------------------------------------------------------------------------
  energy-cutoff  :      600.00
  volume of cell :      764.86
      direct lattice vectors                 reciprocal lattice vectors
     7.980837299  0.002539175 -0.000035587     0.125300051  0.000290084  0.001712440
    -0.018431033  7.995404695 -0.005799076    -0.000039789  0.125072445  0.000957060
    -0.163605049 -0.091774151 11.986607676     0.000000353  0.000060510  0.083426908
  length of vectors
     7.980837703  7.995428042 11.988075437     0.125312088  0.125076113  0.083426930

VASP's OUTCAR for polymorph S17, relaxed in r2SCAN+rVV10
  FREE ENERGIE OF THE ION-ELECTRON SYSTEM (eV)
  ---------------------------------------------------
  free  energy   TOTEN  =      -593.17544301 eV
  energy  without entropy=     -593.17544301  energy(sigma->0) =     -593.17544301
  in kB      -3.18733    -3.30687    -3.26402    -0.00008    -0.02886    -0.05399
  external pressure =       -3.25 kB  Pullay stress =        0.00 kB
 VOLUME and BASIS-vectors are now :
 -----------------------------------------------------------------------------
  energy-cutoff  :      600.00
  volume of cell :      748.19
      direct lattice vectors                 reciprocal lattice vectors
     7.952976929 -0.005009354  0.021418308     0.125735975  0.000247139  0.001210577
    -0.015675199  7.892736828  0.016799008     0.000074437  0.126694672  0.001991874
    -0.114384017 -0.187316461 11.918681740    -0.000226057 -0.000179016  0.083896913
  length of vectors
     7.953007347  7.892770271 11.920702395     0.125742046  0.126710351  0.083897409

VASP's OUTCAR for polymorph S15, relaxed in r2SCAN+D3(BJ)
  FREE ENERGIE OF THE ION-ELECTRON SYSTEM (eV)
  ---------------------------------------------------
  free  energy   TOTEN  =      -609.64160244 eV
  energy  without entropy=     -609.64160244  energy(sigma->0) =     -609.64160244
 Edisp (eV)   -3.01759
  in kB      -3.92789    -3.88990    -3.96817     0.07801    -0.08293     0.05192
  external pressure =       -3.93 kB  Pullay stress =        0.00 kB
 VOLUME and BASIS-vectors are now :
 -----------------------------------------------------------------------------
  energy-cutoff  :      600.00
  volume of cell :      766.24
      direct lattice vectors                 reciprocal lattice vectors
     7.893295648 -0.002841302  0.004908871     0.126687121  0.002304755  0.005632500
    -0.147336939  8.141252819 -0.017381569     0.000040305  0.122845386  0.006294564
    -0.519066919 -0.610857956 11.924894042    -0.000052092  0.000178109  0.083865044
  length of vectors
     7.893297685  8.142604482 11.951806383     0.126833211  0.123006553  0.083865249

VASP's OUTCAR for polymorph S15, relaxed in r2SCAN+D4
  FREE ENERGIE OF THE ION-ELECTRON SYSTEM (eV)
  ---------------------------------------------------
  free  energy   TOTEN  =      -609.20180583 eV
  energy  without entropy=     -609.20180583  energy(sigma->0) =     -609.20180583
  Edisp (eV):   -2.56602
  in kB      -3.76380    -3.68427    -3.80822     0.05864    -0.10132     0.04997
  external pressure =       -3.75 kB  Pullay stress =        0.00 kB
 VOLUME and BASIS-vectors are now :
 -----------------------------------------------------------------------------
  energy-cutoff  :      600.00
  volume of cell :      769.78
      direct lattice vectors                 reciprocal lattice vectors
     7.913560370 -0.003494962  0.006231542     0.126361979  0.002315367  0.005607167
    -0.148384699  8.150076064 -0.021442385     0.000049197  0.122715841  0.006349137
    -0.518359625 -0.617373206 11.936578955    -0.000065879  0.000219233  0.083784575
  length of vectors
     7.913563595  8.151454941 11.963768784     0.126507514  0.122879989  0.083784888

VASP's OUTCAR for polymorph S15, relaxed in r2SCAN+rVV10
  FREE ENERGIE OF THE ION-ELECTRON SYSTEM (eV)
  ---------------------------------------------------
  free  energy   TOTEN  =      -593.11813165 eV
  energy  without entropy=     -593.11813165  energy(sigma->0) =     -593.11813165
  in kB      -3.73245    -3.65771    -3.84607     0.06106     0.00010     0.03729
  external pressure =       -3.75 kB  Pullay stress =        0.00 kB
 VOLUME and BASIS-vectors are now :
 -----------------------------------------------------------------------------
  energy-cutoff  :      600.00
  volume of cell :      752.79
      direct lattice vectors                 reciprocal lattice vectors
     7.819038643  0.008273164 -0.002440412     0.127892235  0.002365670  0.005695552
    -0.151591783  8.098608241  0.040167778    -0.000128532  0.123442552  0.006663204
    -0.517398615 -0.642055325 11.884740021     0.000026696 -0.000416723  0.084120162
  length of vectors
     7.819043401  8.100126478 11.913311116     0.128040851  0.123622322  0.084121198

VASP's OUTCAR for polymorph S35, relaxed in r2SCAN+D3(BJ)
  FREE ENERGIE OF THE ION-ELECTRON SYSTEM (eV)
  ---------------------------------------------------
  free  energy   TOTEN  =      -609.55336561 eV
  energy  without entropy=     -609.55336561  energy(sigma->0) =     -609.55336561
 Edisp (eV)   -2.99915
  in kB      -3.61736    -3.70802    -3.72148    -0.00160    -0.01200     0.00852
  external pressure =       -3.68 kB  Pullay stress =        0.00 kB
 VOLUME and BASIS-vectors are now :
 -----------------------------------------------------------------------------
  energy-cutoff  :      600.00
  volume of cell :      769.16
      direct lattice vectors                 reciprocal lattice vectors
     8.018675783  0.000590272  0.001789916     0.124708402  0.003244872  0.001028240
    -0.211528690  8.130875898 -0.004126626    -0.000009559  0.122988881  0.002265911
    -0.091614778 -0.217356694 11.797276030    -0.000018924  0.000042529  0.084765967
  length of vectors
     8.018676005  8.133627990 11.799633847     0.124754848  0.123009753  0.084765980

VASP's OUTCAR for polymorph S35, relaxed in r2SCAN+D4
  FREE ENERGIE OF THE ION-ELECTRON SYSTEM (eV)
  ---------------------------------------------------
  free  energy   TOTEN  =      -609.11816942 eV
  energy  without entropy=     -609.11816942  energy(sigma->0) =     -609.11816942
  Edisp (eV):   -2.54919
  in kB      -3.44139    -3.60707    -3.51244    -0.01219     0.00904    -0.01618
  external pressure =       -3.52 kB  Pullay stress =        0.00 kB
 VOLUME and BASIS-vectors are now :
 -----------------------------------------------------------------------------
  energy-cutoff  :      600.00
  volume of cell :      773.28
      direct lattice vectors                 reciprocal lattice vectors
     8.028796475  0.000527524  0.000295175     0.124551418  0.003237797  0.001048905
    -0.211859793  8.150507703 -0.002148510    -0.000008143  0.122692120  0.002232748
    -0.093925230 -0.215050000 11.816906916    -0.000003113  0.000022227  0.084624893
  length of vectors
     8.028796497  8.153261004 11.819236757     0.124597910  0.122712435  0.084624896

VASP's OUTCAR for polymorph S46, relaxed in r2SCAN+D3(BJ)
  FREE ENERGIE OF THE ION-ELECTRON SYSTEM (eV)
  ---------------------------------------------------
  free  energy   TOTEN  =      -609.48859795 eV
  energy  without entropy=     -609.48859795  energy(sigma->0) =     -609.48859795
 Edisp (eV)   -2.96582
  in kB      -3.73369    -3.72176    -3.84266     0.03831     0.05213     0.07713
  external pressure =       -3.77 kB  Pullay stress =        0.00 kB
 VOLUME and BASIS-vectors are now :
 -----------------------------------------------------------------------------
  energy-cutoff  :      600.00
  volume of cell :      777.52
      direct lattice vectors                 reciprocal lattice vectors
     7.993915364 -0.000603766  0.004738796     0.125093826  0.003069228  0.002615936
    -0.201095920  8.200648448 -0.005274978     0.000006974  0.121944174  0.003771756
    -0.239025478 -0.366836171 11.860577724    -0.000049977  0.000053008  0.084313557
  length of vectors
     7.993916791  8.203115406 11.868656449     0.125158813  0.122002490  0.084313589

VASP's OUTCAR for polymorph S46, relaxed in r2SCAN+D4
  FREE ENERGIE OF THE ION-ELECTRON SYSTEM (eV)
  ---------------------------------------------------
  free  energy   TOTEN  =      -609.05862735 eV
  energy  without entropy=     -609.05862735  energy(sigma->0) =     -609.05862735
  Edisp (eV):   -2.52183
  in kB      -3.47550    -3.52710    -3.66257     0.05001     0.08919     0.03727
  external pressure =       -3.56 kB  Pullay stress =        0.00 kB
 VOLUME and BASIS-vectors are now :
 -----------------------------------------------------------------------------
  energy-cutoff  :      600.00
  volume of cell :      781.59
      direct lattice vectors                 reciprocal lattice vectors
     8.002726798  0.000004958  0.003810368     0.124956156  0.003052247  0.002625713
    -0.200695391  8.220317161 -0.004690817    -0.000001864  0.121651906  0.003756765
    -0.240695497 -0.366906026 11.881065366    -0.000040075  0.000047051  0.084168177
  length of vectors
     8.002727705  8.222768078 11.889166017     0.125021004  0.121709899  0.084168200

VASP's OUTCAR for polymorph S67, relaxed in r2SCAN+D3(BJ)
  FREE ENERGIE OF THE ION-ELECTRON SYSTEM (eV)
  ---------------------------------------------------
  free  energy   TOTEN  =      -609.45665321 eV
  energy  without entropy=     -609.45665321  energy(sigma->0) =     -609.45665321
 Edisp (eV)   -3.02940
  in kB      -3.56794    -3.73357    -3.83727    -0.03595    -0.00659     0.01102
  external pressure =       -3.71 kB  Pullay stress =        0.00 kB
 VOLUME and BASIS-vectors are now :
 -----------------------------------------------------------------------------
  energy-cutoff  :      600.00
  volume of cell :      762.25
      direct lattice vectors                 reciprocal lattice vectors
     7.830522377  0.000709570  0.001358634     0.127707073 -0.001309983 -0.008951306
     0.081939389  7.955018438  0.004837741    -0.000011312  0.125707205 -0.000456245
     0.858174027  0.044490270 12.236942284    -0.000014174 -0.000049552  0.081720935
  length of vectors
     7.830522527  7.955441899 12.267077831     0.128027100  0.125708034  0.081720952

VASP's OUTCAR for polymorph S67, relaxed in r2SCAN+D4
  FREE ENERGIE OF THE ION-ELECTRON SYSTEM (eV)
  ---------------------------------------------------
  free  energy   TOTEN  =      -609.01293221 eV
  energy  without entropy=     -609.01293221  energy(sigma->0) =     -609.01293221
  Edisp (eV):   -2.57249
  in kB      -3.34174    -3.48237    -3.55504    -0.02597    -0.03111     0.05339
  external pressure =       -3.46 kB  Pullay stress =        0.00 kB
 VOLUME and BASIS-vectors are now :
 -----------------------------------------------------------------------------
  energy-cutoff  :      600.00
  volume of cell :      765.71
      direct lattice vectors                 reciprocal lattice vectors
     7.849206479 -0.000180754  0.001807074     0.127403444 -0.001292626 -0.008949479
     0.081224167  7.964105141  0.005992463     0.000003001  0.125563711 -0.000473843
     0.860916743  0.046204589 12.249208715    -0.000018797 -0.000061237  0.081639479
  length of vectors
     7.849206689  7.964521578 12.279512476     0.127723927  0.125564605  0.081639504

VASP's OUTCAR for polymorph S80, relaxed in r2SCAN+D3(BJ)
  FREE ENERGIE OF THE ION-ELECTRON SYSTEM (eV)
  ---------------------------------------------------
  free  energy   TOTEN  =      -609.41726921 eV
  energy  without entropy=     -609.41726921  energy(sigma->0) =     -609.41726921
 Edisp (eV)   -2.97939
  in kB      -2.84476    -2.83233    -3.06059    -0.12059     0.00176     0.07974
  external pressure =       -2.91 kB  Pullay stress =        0.00 kB
 VOLUME and BASIS-vectors are now :
 -----------------------------------------------------------------------------
  energy-cutoff  :      600.00
  volume of cell :      772.12
      direct lattice vectors                 reciprocal lattice vectors
     8.035949082 -0.000499523 -0.003010958     0.124442465  0.002320688  0.004036033
    -0.151835569  8.137853918  0.002322750     0.000008377  0.122882114  0.001969905
    -0.379406038 -0.189250348 11.806993400     0.000031733 -0.000023582  0.084696209
  length of vectors
     8.035949661  8.139270595 11.814603581     0.124529524  0.122897903  0.084696218

VASP's OUTCAR for polymorph S80, relaxed in r2SCAN+D4
  FREE ENERGIE OF THE ION-ELECTRON SYSTEM (eV)
  ---------------------------------------------------
  free  energy   TOTEN  =      -608.99560518 eV
  energy  without entropy=     -608.99560518  energy(sigma->0) =     -608.99560518
  Edisp (eV):   -2.53449
  in kB      -3.42698    -3.46318    -3.67721    -0.02484    -0.02499     0.08403
  external pressure =       -3.52 kB  Pullay stress =        0.00 kB
 VOLUME and BASIS-vectors are now :
 -----------------------------------------------------------------------------
  energy-cutoff  :      600.00
  volume of cell :      778.13
      direct lattice vectors                 reciprocal lattice vectors
     8.058004291  0.001542175 -0.004144075     0.124101850  0.002285026  0.004044276
    -0.150182134  8.158419989 -0.001068744    -0.000022422  0.122572605  0.002016267
    -0.382147040 -0.194775928 11.836537606     0.000043447  0.000011867  0.084485763
  length of vectors
     8.058005504  8.159802236 11.844306502     0.124188754  0.122589189  0.084485775

VASP's OUTCAR for NaNO3, relaxed in r2SCAN+D3(BJ)
  FREE ENERGIE OF THE ION-ELECTRON SYSTEM (eV)
  ---------------------------------------------------
  free  energy   TOTEN  =       -72.1796995755 eV
  energy  without entropy=      -72.1796995755  energy(sigma->0) =      -72.17969958
 Edisp (eV)   -0.50091
  in kB      -3.15886    -3.15886    -3.03066    -0.00000    -0.00000    -0.00000
  external pressure =       -3.12 kB  Pullay stress =        0.00 kB
 VOLUME and BASIS-vectors are now :
 -----------------------------------------------------------------------------
  energy-cutoff  :      600.00
  volume of cell :      118.62
      direct lattice vectors                 reciprocal lattice vectors
    -5.043731439  0.000000000 -0.000000000    -0.198265909 -0.114468876  0.123816094
     2.521865720 -4.367999556 -0.000000000    -0.000000000 -0.228937752  0.061908047
     2.521865720  1.455999852  5.384329665    -0.000000000 -0.000000000  0.185724141
  length of vectors
     5.043731439  5.043731439  6.121335493     0.260274700  0.237160496  0.185724141
